# A search under pressure: GdHoScSnBr11

DFT here is VASP in r²SCAN+rVV10.

S259 at 1.5 GPa, as DFT relaxed it:
P1; a 6.436, b 7.890, c 17.934, α 77.3, β 80.7, γ 72.2
Gd 0.620 0.647 0.892
Gd 0.623 0.150 0.891
Ho 0.516 0.300 0.142
Ho 0.672 0.512 0.642
Sc 0.789 0.854 0.398
Sc 0.790 0.353 0.398
Sn 0.651 0.015 0.642
Sn 0.491 0.806 0.140
Br 0.357 0.919 0.986
Br 0.177 0.144 0.159
Br 0.925 0.730 0.534
Br 0.075 0.049 0.367
Br 0.947 0.815 0.894
Br 0.873 0.655 0.732
Br 0.776 0.038 0.057
Br 0.514 0.148 0.447
Br 0.668 0.975 0.259
Br 0.416 0.997 0.797
Br 0.343 0.836 0.624
Br 0.359 0.414 0.987
Br 0.175 0.611 0.153
Br 0.928 0.273 0.535
Br 0.064 0.557 0.355
Br 0.951 0.315 0.894
Br 0.876 0.176 0.732
Br 0.773 0.520 0.055
Br 0.506 0.654 0.437
Br 0.659 0.433 0.260
Br 0.415 0.498 0.796
Br 0.348 0.366 0.624
Gd has 8 Br at 2.81–3.13 Å; Ho has 7 Br at 2.76–2.99 Å; Sc has 6 Br at 2.61–2.68 Å; Sn has 7 Br at 2.85–3.27 Å.

VASP's OSZICAR for S259 at 1.5 GPa, and the stress from its OUTCAR, to which the script adds a correction for the finite basis (the Pulay stress):
       N       E                     dE             d eps       ncg     rms          rms(c)
DAV:   1     0.337466139513E+04    0.33747E+04   -0.10372E+05 17544   0.466E+03
DAV:   2     0.542166099622E+03   -0.28325E+04   -0.26082E+04 19104   0.128E+03
DAV:   3    -0.377535970696E+03   -0.91970E+03   -0.86483E+03 19176   0.451E+02
DAV:   4    -0.581455552336E+03   -0.20392E+03   -0.19273E+03 19156   0.237E+02
DAV:   5    -0.614212665551E+03   -0.32757E+02   -0.32115E+02 19264   0.949E+01
DAV:   6    -0.620511597462E+03   -0.62989E+01   -0.61838E+01 19264   0.531E+01    0.138E+02
DAV:   7    -0.563202310019E+03    0.57309E+02   -0.43048E+01 18152   0.526E+01    0.747E+01
DAV:   8    -0.562963130234E+03    0.23918E+00   -0.10939E+01 18752   0.221E+01    0.731E+01
DAV:   9    -0.562626350211E+03    0.33678E+00   -0.46884E+00 19152   0.118E+01    0.661E+01
DAV:  10    -0.562324989276E+03    0.30136E+00   -0.64274E+00 18392   0.119E+01    0.299E+01
DAV:  11    -0.562510575873E+03   -0.18559E+00   -0.17364E+00 18616   0.715E+00    0.131E+01
DAV:  12    -0.562556023117E+03   -0.45447E-01   -0.40106E-01 18824   0.349E+00    0.152E+00
DAV:  13    -0.562565571110E+03   -0.95480E-02   -0.13923E-01 19216   0.185E+00    0.122E+00
DAV:  14    -0.562568884511E+03   -0.33134E-02   -0.63340E-02 19232   0.119E+00    0.115E+00
DAV:  15    -0.562570944839E+03   -0.20603E-02   -0.38620E-02 19176   0.932E-01    0.939E-01
DAV:  16    -0.562573012498E+03   -0.20677E-02   -0.21631E-02 19112   0.689E-01    0.510E-01
DAV:  17    -0.562574297297E+03   -0.12848E-02   -0.13044E-02 19256   0.525E-01    0.182E-01
DAV:  18    -0.562575066180E+03   -0.76888E-03   -0.82579E-03 19264   0.399E-01    0.985E-02
DAV:  19    -0.562575586081E+03   -0.51990E-03   -0.54908E-03 19240   0.322E-01    0.802E-02
DAV:  20    -0.562575931076E+03   -0.34499E-03   -0.35559E-03 19216   0.264E-01    0.548E-02
DAV:  21    -0.562576156196E+03   -0.22512E-03   -0.24317E-03 19232   0.207E-01    0.404E-02
DAV:  22    -0.562576311940E+03   -0.15574E-03   -0.16266E-03 19224   0.176E-01    0.303E-02
DAV:  23    -0.562576416997E+03   -0.10506E-03   -0.10808E-03 19152   0.137E-01    0.306E-02
DAV:  24    -0.562576490352E+03   -0.73355E-04   -0.73743E-04 18880   0.114E-01    0.267E-02
DAV:  25    -0.562576540299E+03   -0.49947E-04   -0.50013E-04 17776   0.905E-02    0.231E-02
DAV:  26    -0.562576572578E+03   -0.32279E-04   -0.32037E-04 15816   0.779E-02    0.163E-02
DAV:  27    -0.562576593769E+03   -0.21191E-04   -0.20906E-04 13320   0.583E-02    0.174E-02
DAV:  28    -0.562576607111E+03   -0.13343E-04   -0.13170E-04 11640   0.525E-02    0.121E-02
DAV:  29    -0.562576615062E+03   -0.79510E-05   -0.78964E-05 10072   0.396E-02
   1 F= -.56257662E+03 E0= -.56257662E+03  d E =-.217104E-15  mag=    14.0000
  in kB      13.29505    13.20395    13.55806    -0.02400     0.00306    -0.08717
  external pressure =       13.35 kB  Pullay stress =        0.00 kB

S285 at 1.5 GPa, as DFT relaxed it:
P1; a 6.433, b 7.878, c 17.525, α 90.0, β 84.3, γ 72.3
Gd 0.180 0.409 0.104
Gd 0.284 0.133 0.851
Ho 0.176 0.911 0.104
Ho 0.126 0.672 0.353
Sc 0.007 0.952 0.596
Sc 0.009 0.451 0.596
Sn 0.146 0.168 0.351
Sn 0.311 0.629 0.857
Br 0.444 0.597 0.009
Br 0.632 0.812 0.841
Br 0.868 0.965 0.460
Br 0.723 0.272 0.629
Br 0.857 0.743 0.098
Br 0.926 0.485 0.262
Br 0.026 0.957 0.941
Br 0.283 0.132 0.547
Br 0.140 0.937 0.733
Br 0.384 0.614 0.197
Br 0.450 0.826 0.371
Br 0.439 0.092 0.010
Br 0.630 0.283 0.837
Br 0.872 0.507 0.460
Br 0.733 0.770 0.640
Br 0.852 0.239 0.106
Br 0.922 0.960 0.263
Br 0.024 0.439 0.940
Br 0.292 0.632 0.556
Br 0.135 0.403 0.734
Br 0.382 0.104 0.198
Br 0.456 0.356 0.369
Gd has 7 or 8 Br at 2.81–3.11 Å; Ho has 7 or 8 Br at 2.75–3.08 Å; Sc has 6 Br at 2.61–2.68 Å; Sn has 7 Br at 2.84–3.29 Å.

VASP's OSZICAR for S285 at 1.5 GPa, and the stress from its OUTCAR, to which the script adds a correction for the finite basis (the Pulay stress):
       N       E                     dE             d eps       ncg     rms          rms(c)
DAV:   1     0.335585447194E+04    0.33559E+04   -0.10333E+05 17604   0.467E+03
DAV:   2     0.549659524420E+03   -0.28062E+04   -0.25826E+04 19072   0.130E+03
DAV:   3    -0.376528036678E+03   -0.92619E+03   -0.87196E+03 19192   0.453E+02
DAV:   4    -0.581063351659E+03   -0.20454E+03   -0.19310E+03 19144   0.238E+02
DAV:   5    -0.614123623667E+03   -0.33060E+02   -0.32408E+02 19264   0.961E+01
DAV:   6    -0.620446076483E+03   -0.63225E+01   -0.62063E+01 19264   0.536E+01    0.138E+02
DAV:   7    -0.563149364600E+03    0.57297E+02   -0.42568E+01 18040   0.526E+01    0.746E+01
DAV:   8    -0.562913410405E+03    0.23595E+00   -0.11163E+01 18688   0.222E+01    0.730E+01
DAV:   9    -0.562540898722E+03    0.37251E+00   -0.50126E+00 19184   0.120E+01    0.653E+01
DAV:  10    -0.562316026846E+03    0.22487E+00   -0.63708E+00 18464   0.119E+01    0.272E+01
DAV:  11    -0.562475410655E+03   -0.15938E+00   -0.16493E+00 18624   0.744E+00    0.135E+01
DAV:  12    -0.562522427214E+03   -0.47017E-01   -0.39200E-01 18904   0.349E+00    0.153E+00
DAV:  13    -0.562532393853E+03   -0.99666E-02   -0.13937E-01 19240   0.187E+00    0.130E+00
DAV:  14    -0.562535882039E+03   -0.34882E-02   -0.64765E-02 19264   0.122E+00    0.117E+00
DAV:  15    -0.562538032600E+03   -0.21506E-02   -0.39978E-02 19196   0.956E-01    0.101E+00
DAV:  16    -0.562540202496E+03   -0.21699E-02   -0.22432E-02 19152   0.704E-01    0.412E-01
DAV:  17    -0.562541551734E+03   -0.13492E-02   -0.13788E-02 19256   0.544E-01    0.137E-01
DAV:  18    -0.562542355705E+03   -0.80397E-03   -0.87843E-03 19248   0.422E-01    0.129E-01
DAV:  19    -0.562542908904E+03   -0.55320E-03   -0.57895E-03 19264   0.337E-01    0.574E-02
DAV:  20    -0.562543287768E+03   -0.37886E-03   -0.39128E-03 19248   0.276E-01    0.492E-02
DAV:  21    -0.562543536047E+03   -0.24828E-03   -0.26339E-03 19248   0.231E-01    0.325E-02
DAV:  22    -0.562543710375E+03   -0.17433E-03   -0.17989E-03 19256   0.184E-01    0.415E-02
DAV:  23    -0.562543830224E+03   -0.11985E-03   -0.11997E-03 19152   0.150E-01    0.381E-02
DAV:  24    -0.562543909292E+03   -0.79068E-04   -0.79735E-04 18992   0.118E-01    0.371E-02
DAV:  25    -0.562543963163E+03   -0.53871E-04   -0.54351E-04 18328   0.972E-02    0.371E-02
DAV:  26    -0.562543998226E+03   -0.35063E-04   -0.34732E-04 16520   0.859E-02    0.360E-02
DAV:  27    -0.562544020172E+03   -0.21946E-04   -0.21507E-04 14072   0.630E-02    0.197E-02
DAV:  28    -0.562544033473E+03   -0.13301E-04   -0.12909E-04 12360   0.535E-02    0.785E-03
DAV:  29    -0.562544041558E+03   -0.80853E-05   -0.77834E-05 10612   0.423E-02
   1 F= -.56254404E+03 E0= -.56254404E+03  d E =-.405070E-24  mag=    14.0000
  in kB      13.10660    13.00738    13.43429    -0.00439    -0.03105     0.05406
  external pressure =       13.18 kB  Pullay stress =        0.00 kB

P1 at 1.5 GPa, as DFT relaxed it:
Cm; a 12.313, b 3.904, c 17.601, α 90.0, β 97.2, γ 90.0
Gd 2a 0.981 0.500 0.343
Ho 2a 0.517 0.500 0.603
Sc 2a 0.919 0.000 0.101
Sn 2a 0.594 0.000 0.843
Br 2a 0.775 0.500 0.070
Br 2a 0.609 0.000 0.502
Br 2a 0.991 0.000 0.977
Br 2a 0.656 0.000 0.689
Br 2a 0.849 0.000 0.244
Br 2a 0.947 0.000 0.753
Br 2a 0.644 0.500 0.335
Br 2a 0.855 0.500 0.593
Br 2a 0.554 0.000 0.164
Br 2a 0.883 0.000 0.433
Br 2a 0.760 0.500 0.860
Gd has 8 Br at 2.82–3.38 Å; Ho has 8 Br at 2.78–3.23 Å; Sc has 6 Br at 2.46–2.76 Å; Sn has 5 Br at 2.82–2.98 Å.

VASP's OSZICAR for P1 at 1.5 GPa, and the stress from its OUTCAR, to which the script adds a correction for the finite basis (the Pulay stress):
       N       E                     dE             d eps       ncg     rms          rms(c)
DAV:   1     0.159193108580E+04    0.15919E+04   -0.53932E+04 13278   0.469E+03
DAV:   2     0.100956886823E+03   -0.14910E+04   -0.13991E+04 16840   0.123E+03
DAV:   3    -0.264776755564E+03   -0.36573E+03   -0.34538E+03 17304   0.319E+02
DAV:   4    -0.307125648943E+03   -0.42349E+02   -0.41460E+02 17568   0.108E+02
DAV:   5    -0.310496616622E+03   -0.33710E+01   -0.33127E+01 17064   0.340E+01
DAV:   6    -0.310909066435E+03   -0.41245E+00   -0.40652E+00 16576   0.111E+01    0.709E+01
DAV:   7    -0.281730443798E+03    0.29179E+02   -0.15331E+01 14496   0.431E+01    0.458E+01
DAV:   8    -0.281318129999E+03    0.41231E+00   -0.44224E+00 17264   0.213E+01    0.547E+01
DAV:   9    -0.281819116628E+03   -0.50099E+00   -0.97631E-01 16024   0.763E+00    0.789E+01
DAV:  10    -0.281010833122E+03    0.80828E+00   -0.54912E+00 15080   0.225E+01    0.302E+01
DAV:  11    -0.281133409166E+03   -0.12258E+00   -0.13545E+00 16760   0.855E+00    0.389E+01
DAV:  12    -0.281176985803E+03   -0.43577E-01   -0.20928E-01 15528   0.311E+00    0.165E+01
DAV:  13    -0.281170610365E+03    0.63754E-02   -0.57680E-02 17085   0.172E+00    0.114E+01
DAV:  14    -0.281166268459E+03    0.43419E-02   -0.26041E-02 17264   0.104E+00    0.603E+00
DAV:  15    -0.281165014947E+03    0.12535E-02   -0.12097E-02 17043   0.661E-01    0.325E+00
DAV:  16    -0.281165329176E+03   -0.31423E-03   -0.41333E-03 17304   0.332E-01    0.101E+00
DAV:  17    -0.281165474237E+03   -0.14506E-03   -0.16464E-03 17030   0.168E-01    0.365E-01
DAV:  18    -0.281165533380E+03   -0.59144E-04   -0.75503E-04 16968   0.120E-01    0.160E-01
DAV:  19    -0.281165566348E+03   -0.32967E-04   -0.35987E-04 16589   0.857E-02    0.726E-02
DAV:  20    -0.281165583166E+03   -0.16818E-04   -0.18939E-04 16320   0.585E-02    0.275E-02
DAV:  21    -0.281165593581E+03   -0.10416E-04   -0.85591E-05 12206   0.421E-02    0.177E-02
DAV:  22    -0.281165597100E+03   -0.35185E-05   -0.43554E-05 10288   0.354E-02
   1 F= -.28116560E+03 E0= -.28116560E+03  d E =-.192055E-40  mag=     7.0000
  in kB      13.45628    13.67698    13.74835     0.00000    -0.00000    -0.20441
  external pressure =       13.63 kB  Pullay stress =        0.00 kB

HoBr3 at 1.5 GPa, as DFT relaxed it:
Cmcm; a 3.858, b 12.347, c 8.949, α 90.0, β 90.0, γ 90.0
Ho 4c 0.500 0.244 0.250
Br 8f 0.000 0.356 0.434
Br 4c 0.500 0.418 0.750
Ho has 8 Br at 2.78–3.09 Å.

VASP's OSZICAR for HoBr3 at 1.5 GPa, and the stress from its OUTCAR, to which the script adds a correction for the finite basis (the Pulay stress):
       N       E                     dE             d eps       ncg     rms          rms(c)
DAV:   1    -0.160669555588E+03   -0.16067E+03   -0.23877E+00  3768   0.140E+01    0.250E+00
DAV:   2    -0.160523100247E+03    0.14646E+00   -0.21376E-01  3744   0.289E+00    0.127E+00
DAV:   3    -0.160511557231E+03    0.11543E-01   -0.92410E-02  3968   0.163E+00    0.106E+00
DAV:   4    -0.160511703675E+03   -0.14644E-03   -0.68758E-03  3648   0.447E-01    0.749E-01
DAV:   5    -0.160512164640E+03   -0.46096E-03   -0.19080E-03  3952   0.311E-01    0.865E-02
DAV:   6    -0.160511854771E+03    0.30987E-03   -0.49189E-04  4008   0.135E-01    0.388E-02
DAV:   7    -0.160511851817E+03    0.29546E-05   -0.76397E-05  3168   0.413E-02    0.139E-02
DAV:   8    -0.160511851453E+03    0.36413E-06   -0.60623E-06  2424   0.133E-02
   1 F= -.16051185E+03 E0= -.16051185E+03  d E =-.929801E-21
  in kB      15.25396    14.58945    14.92369     0.00000    -0.00000     0.00000
  external pressure =       14.92 kB  Pullay stress =        0.00 kB

SnBr2 at 1.5 GPa, as DFT relaxed it:
Pnma; a 8.309, b 4.123, c 10.207, α 90.0, β 90.0, γ 90.0
Sn 4c 0.360 0.750 0.169
Br 4c 0.667 0.750 0.053
Br 4c 0.991 0.750 0.824
Sn has 6 Br at 2.81–3.26 Å.

VASP's OSZICAR for SnBr2 at 1.5 GPa, and the stress from its OUTCAR, to which the script adds a correction for the finite basis (the Pulay stress):
       N       E                     dE             d eps       ncg     rms          rms(c)
DAV:   1    -0.211703614111E+03   -0.21170E+03   -0.25591E+00  3984   0.145E+01    0.957E-01
DAV:   2    -0.211728440361E+03   -0.24826E-01   -0.24108E-01  4392   0.496E+00    0.770E-01
DAV:   3    -0.211747115600E+03   -0.18675E-01   -0.70276E-02  4560   0.154E+00    0.339E-01
DAV:   4    -0.211749737098E+03   -0.26215E-02   -0.72609E-03  4440   0.717E-01    0.172E-01
DAV:   5    -0.211749274557E+03    0.46254E-03   -0.50203E-03  4080   0.358E-01    0.466E-02
DAV:   6    -0.211749447895E+03   -0.17334E-03   -0.26521E-04  3664   0.159E-01    0.194E-02
DAV:   7    -0.211749261197E+03    0.18670E-03   -0.65276E-05  3728   0.102E-01    0.573E-03
DAV:   8    -0.211749234435E+03    0.26763E-04   -0.25348E-06  1840   0.402E-02    0.187E-03
DAV:   9    -0.211749230399E+03    0.40359E-05   -0.30558E-06  1888   0.224E-02    0.745E-04
DAV:  10    -0.211749227351E+03    0.30475E-05   -0.12623E-06  1768   0.282E-02
   1 F= -.21174923E+03 E0= -.21174923E+03  d E =-.278423E-19
  in kB      14.29786    13.94001    14.12260     0.00000     0.00000     0.00000
  external pressure =       14.12 kB  Pullay stress =        0.00 kB

ScBr3 at 1.5 GPa, as DFT relaxed it:
R-3; a 6.535, b 6.535, c 18.098, α 90.0, β 90.0, γ 120.0
Sc 6c 0.333 0.667 0.333
Br 18f 0.324 0.332 0.250
Sc has 6 Br at 2.63 Å.

VASP's OSZICAR for ScBr3 at 1.5 GPa, and the stress from its OUTCAR, to which the script adds a correction for the finite basis (the Pulay stress):
       N       E                     dE             d eps       ncg     rms          rms(c)
DAV:   1    -0.121241982932E+03   -0.12124E+03   -0.17839E+00  6240   0.146E+01    0.165E+00
DAV:   2    -0.121131986345E+03    0.11000E+00   -0.23316E-01  6984   0.870E+00    0.366E-01
DAV:   3    -0.121134682495E+03   -0.26961E-02   -0.28921E-02  5832   0.108E+00    0.241E-01
DAV:   4    -0.121135085498E+03   -0.40300E-03   -0.59173E-03  6120   0.537E-01    0.866E-02
DAV:   5    -0.121134990469E+03    0.95029E-04   -0.84577E-04  6640   0.366E-01    0.338E-02
DAV:   6    -0.121135007128E+03   -0.16659E-04   -0.89232E-05  6240   0.934E-02    0.553E-03
DAV:   7    -0.121135007925E+03   -0.79728E-06   -0.35996E-06  3552   0.191E-02
   1 F= -.12113501E+03 E0= -.12113501E+03  d E =-.127472E-13
  in kB      12.86355    12.86355    12.78549     0.00000     0.00000     0.00000
  external pressure =       12.84 kB  Pullay stress =        0.00 kB
